# Carrier masses: NaLi6Cr8CuO28, polymorph S38

The nominal charges in NaLi6Cr8CuO28 are Na +1, Li +1, Cr +6, Cu +1 and O -2.

Band edges (VASP, r²SCAN without spin–orbit coupling; interpolated by BoltzTraP2)
| State | Share that it stands for at 300 K | k-points | Valence top (eV) | Conduction bottom (eV) | Gap (eV) | Fit's miss at held-out points (meV) |
| --- | --- | --- | --- | --- | --- | --- |
| S38 | 1.00 | 100 | 1.902 | 2.860 | 0.958 | 1.3 |

Effective masses at 300 K and a net doping of 10¹⁷ per cm³, in mₑ (BoltzTraP2; the conductivity mass is the harmonic mean of three perpendicular axes; k and [u v w], a lattice direction within 8°, refer to the cell that was run, which may be oblique and unlike the conventional one, and directions in round brackets are Cartesian in its frame; ± is the largest change with a tenth of the k-points left out)
| State | Carriers | Edge's character in the run that relaxed the cell | Edge at k | Valleys there, with spin | Band's width (eV) | Conductivity mass | Lightest | Heaviest | Density-of-states mass |
| --- | --- | --- | --- | --- | --- | --- | --- | --- | --- |
| S38 | holes | Cu d 64%, O p 21%, Cr d 12% | (0.5, 0, 0) | 2 | 0.08 | 22.0 ± 0.2 | 11 along [0 1 0] | over 30 along [1 1 2] | 12 |
| S38 | electrons | Cr d 71%, O p 23% | (0, 0.5, 0) | 2 | 0.13 | 9.07 ± 0.09 | 3.5 along [0 1 0] | over 30 along (0.93, 0.14, −0.33) | 8.2 |

The undoped crystal, with the gap for atoms at rest widened by 1.44 eV, as the dielectric-dependent hybrid of r²SCAN widens it
| State | T (K) | Gap (eV) | N_c (per cm³) | N_v (per cm³) | Carriers of each kind (per cm³) |
| --- | --- | --- | --- | --- | --- |
| S38 | 300 | 2.39 | 5.9×10²⁰ | 1.0×10²¹ | 6.1 |
| S38 | 600 | 2.39 | 1.4×10²¹ | 1.9×10²¹ | 1.5×10¹¹ |
| S38 | 900 | 2.39 | 2.5×10²¹ | 2.6×10²¹ | 5.0×10¹⁴ |

No mobility from the Boltzmann equation
For holes: The holes' conductivity mass is over 3 electron masses, so they would go only about an atomic spacing between collisions, and band transport doesn't describe them.
For electrons: The electrons' conductivity mass is over 3 electron masses, so they would go only about an atomic spacing between collisions, and band transport doesn't describe them.

Wall time and hardware
VASP, r²SCAN, the density and the bands at 100 k-points, with their fit; 44 atoms; 6563 s on 16 CPUs (AMD EPYC)
BoltzTraP2, four fits of the bands with their transport sums; 44 atoms; 12 s on 4 CPUs (AMD EPYC)
BoltzTraP2, one fit with the sums for the Hall factor; 44 atoms; 10 s on 16 CPUs (AMD EPYC)
